# Thermodynamic integration for S1: RbYbAu3

Its self-consistent runs, the preliminary ones and those for corrections included. Energies and band edges depend on the cutoff and k-points, and different programs and functionals share no zero
| Program | Functional | Cutoff (eV) | Cell | Å³/atom | k-points | Energy (eV) | Pressure (GPa) | Largest force (eV/Å) |
| --- | --- | --- | --- | --- | --- | --- | --- | --- |
| VASP | r2scan+rvv10 | 600 | Rb2Yb2Au6 | 25.519 | 42 | −403.46297 | −0.786 | 0.1219 |
| VASP | r2scan+rvv10 | 600 | Rb4Yb4Au12 | 25.343 | 19 | −805.78756 | 1.736 | 1.2100 |
| VASP | r2scan+rvv10 | 600 | Rb4Yb4Au12 | 30.090 | 23 | −797.70145 | 1.233 | 4.0810 |
| VASP | r2scan+rvv10 | 600 | Rb4Yb4Au12 | 28.412 | 19 | −801.47259 | 0.889 | 2.4314 |
| VASP | r2scan+rvv10 | 600 | Rb4Yb4Au12 | 29.936 | 23 | −797.44721 | 0.091 | 2.3682 |
| VASP | r2scan+rvv10 | 600 | Rb4Yb4Au12 | 28.448 | 19 | −802.94228 | 2.174 | 2.1980 |
| VASP | r2scan+rvv10 | 600 | Rb4Yb4Au12 | 27.775 | 19 | −802.90203 | 0.381 | 1.8298 |
| VASP | r2scan+rvv10 | 600 | Rb4Yb4Au12 | 29.695 | 23 | −799.30827 | 1.718 | 2.4111 |
| VASP | r2scan+rvv10 | 600 | Rb4Yb4Au12 | 28.399 | 19 | −803.31039 | −1.438 | 1.4138 |
| VASP | r2scan+rvv10 | 600 | Rb4Yb4Au12 | 25.991 | 23 | −805.85338 | −8.999 | 1.1070 |
| VASP | r2scan+rvv10 | 600 | Rb4Yb4Au12 | 27.023 | 19 | −803.22180 | 2.604 | 1.8613 |
| VASP | r2scan+rvv10 | 600 | Rb4Yb4Au12 | 25.754 | 23 | −804.59583 | 2.226 | 3.3915 |
| VASP | r2scan+rvv10 | 600 | Rb4Yb4Au12 | 31.947 | 19 | −795.29317 | 0.745 | 3.3458 |
| VASP | r2scan+rvv10 | 600 | Rb4Yb4Au12 | 27.248 | 23 | −804.51789 | −0.607 | 1.5331 |
| VASP | r2scan+rvv10 | 600 | Rb4Yb4Au12 | 30.631 | 19 | −797.93538 | 2.948 | 2.2627 |
| VASP | r2scan+rvv10 | 600 | Rb4Yb4Au12 | 30.737 | 19 | −798.55797 | 1.764 | 3.3029 |
